# A comparison of methods: HfMo3F22 (part 1 of 2)

The nominal charges in HfMo3F22 are Hf +4, Mo +6 and F -1.

VASP's OUTCAR for polymorph S2, relaxed in r2SCAN+D3(BJ)
  FREE ENERGIE OF THE ION-ELECTRON SYSTEM (eV)
  ---------------------------------------------------
  free  energy   TOTEN  =      -548.13576007 eV
  energy  without entropy=     -548.13576007  energy(sigma->0) =     -548.13576007
 Edisp (eV)   -2.31903
  in kB      -4.47056    -4.56838    -4.58329    -0.00995     0.05958    -0.02045
  external pressure =       -4.54 kB  Pullay stress =        0.00 kB
 VOLUME and BASIS-vectors are now :
 -----------------------------------------------------------------------------
  energy-cutoff  :      600.00
  volume of cell :      730.56
      direct lattice vectors                 reciprocal lattice vectors
     5.075099741 -0.000820836  0.001778538     0.197039979  0.000399848  0.001565205
    -0.025007469 12.324748764 -0.000357858     0.000001978  0.081138484  0.031802890
    -0.083490091 -4.578021768 11.679879254    -0.000030004  0.000002425  0.085618060
  length of vectors
     5.075100119 12.324774140 12.545311208     0.197046601  0.087148594  0.085618065

VASP's OUTCAR for polymorph S2, relaxed in r2SCAN+D4
  FREE ENERGIE OF THE ION-ELECTRON SYSTEM (eV)
  ---------------------------------------------------
  free  energy   TOTEN  =      -547.72229317 eV
  energy  without entropy=     -547.72229317  energy(sigma->0) =     -547.72229317
  Edisp (eV):   -1.88032
  in kB      -5.39266    -4.81886    -4.83569    -0.00325     0.06779     0.06328
  external pressure =       -5.02 kB  Pullay stress =        0.00 kB
 VOLUME and BASIS-vectors are now :
 -----------------------------------------------------------------------------
  energy-cutoff  :      600.00
  volume of cell :      740.36
      direct lattice vectors                 reciprocal lattice vectors
     5.099878181  0.000394676  0.003086753     0.196082175  0.000350637  0.001508185
    -0.022163495 12.375320061  0.004387010    -0.000025399  0.080794731  0.031633510
    -0.082003653 -4.592325471 11.729132315    -0.000051593 -0.000030312  0.085245570
  length of vectors
     5.099879130 12.375340685 12.596377364     0.196088289  0.086766746  0.085245591

VASP's OUTCAR for polymorph S2, relaxed in r2SCAN+rVV10
  FREE ENERGIE OF THE ION-ELECTRON SYSTEM (eV)
  ---------------------------------------------------
  free  energy   TOTEN  =      -531.36373756 eV
  energy  without entropy=     -531.36373756  energy(sigma->0) =     -531.36373756
  in kB      -4.68435    -4.73304    -4.68670     0.14245     0.10994     0.25474
  external pressure =       -4.70 kB  Pullay stress =        0.00 kB
 VOLUME and BASIS-vectors are now :
 -----------------------------------------------------------------------------
  energy-cutoff  :      600.00
  volume of cell :      704.40
      direct lattice vectors                 reciprocal lattice vectors
     5.008445170 -0.002959366 -0.009908950     0.199665402  0.000252883  0.001258626
    -0.015492340 12.181376802  0.010188382     0.000112272  0.082065706  0.032238163
    -0.067015074 -4.534025417 11.542081799     0.000171315 -0.000072224  0.086612106
  length of vectors
     5.008455847 12.181390914 12.400868105     0.199669529  0.088170811  0.086612306

VASP's OUTCAR for polymorph S1, relaxed in r2SCAN+D3(BJ)
  FREE ENERGIE OF THE ION-ELECTRON SYSTEM (eV)
  ---------------------------------------------------
  free  energy   TOTEN  =      -548.14396702 eV
  energy  without entropy=     -548.14396702  energy(sigma->0) =     -548.14396702
 Edisp (eV)   -2.31399
  in kB      -4.06086    -4.01275    -4.02287    -0.02592    -0.00920     0.02208
  external pressure =       -4.03 kB  Pullay stress =        0.00 kB
 VOLUME and BASIS-vectors are now :
 -----------------------------------------------------------------------------
  energy-cutoff  :      600.00
  volume of cell :      732.17
      direct lattice vectors                 reciprocal lattice vectors
     5.079344692 -0.005923462 -0.003592510     0.196966164  0.057590048  0.032820140
    -2.488689636  8.512829823 -0.002030051     0.000142080  0.117512986  0.007122464
    -2.523504476 -1.023735785 16.940877894     0.000041786  0.000026294  0.059036632
  length of vectors
     5.079349417  8.869151697 17.158363955     0.207820704  0.117728720  0.059036652

VASP's OUTCAR for polymorph S1, relaxed in r2SCAN+D4
  FREE ENERGIE OF THE ION-ELECTRON SYSTEM (eV)
  ---------------------------------------------------
  free  energy   TOTEN  =      -547.72998004 eV
  energy  without entropy=     -547.72998004  energy(sigma->0) =     -547.72998004
  Edisp (eV):   -1.87574
  in kB      -5.29410    -4.45433    -4.33972    -0.05952     0.07641    -0.06563
  external pressure =       -4.70 kB  Pullay stress =        0.00 kB
 VOLUME and BASIS-vectors are now :
 -----------------------------------------------------------------------------
  energy-cutoff  :      600.00
  volume of cell :      742.22
      direct lattice vectors                 reciprocal lattice vectors
     5.101533791 -0.009305925 -0.007059558     0.196169697  0.057461467  0.032807631
    -2.505186118  8.553465797 -0.001618282     0.000223219  0.116978396  0.007106552
    -2.545387290 -1.029284015 17.022625797     0.000081376  0.000034951  0.058759625
  length of vectors
     5.101547163  8.912785044 17.242627731     0.207028285  0.117194274  0.058759692

VASP's OUTCAR for polymorph S1, relaxed in r2SCAN+rVV10
  FREE ENERGIE OF THE ION-ELECTRON SYSTEM (eV)
  ---------------------------------------------------
  free  energy   TOTEN  =      -531.37411627 eV
  energy  without entropy=     -531.37411627  energy(sigma->0) =     -531.37411627
  in kB      -4.99149    -4.74933    -4.59922    -0.16644    -0.00122    -0.16735
  external pressure =       -4.78 kB  Pullay stress =        0.00 kB
 VOLUME and BASIS-vectors are now :
 -----------------------------------------------------------------------------
  energy-cutoff  :      600.00
  volume of cell :      704.00
      direct lattice vectors                 reciprocal lattice vectors
     5.009728832  0.005696817  0.003146710     0.199524408  0.058303006  0.033266559
    -2.454346209  8.392039094  0.012651498    -0.000140064  0.119108499  0.007355343
    -2.487589534 -1.036454773 16.736424763    -0.000037408 -0.000100999  0.059738103
  length of vectors
     5.009733059  8.743585965 16.951998526     0.210513405  0.119335473  0.059738200

VASP's OUTCAR for polymorph S3, relaxed in r2SCAN+D3(BJ)
  FREE ENERGIE OF THE ION-ELECTRON SYSTEM (eV)
  ---------------------------------------------------
  free  energy   TOTEN  =      -548.13145310 eV
  energy  without entropy=     -548.13145310  energy(sigma->0) =     -548.13145310
 Edisp (eV)   -2.29807
  in kB      -4.14897    -4.51376    -4.53438     0.02626     0.00423    -0.03102
  external pressure =       -4.40 kB  Pullay stress =        0.00 kB
 VOLUME and BASIS-vectors are now :
 -----------------------------------------------------------------------------
  energy-cutoff  :      600.00
  volume of cell :      736.96
      direct lattice vectors                 reciprocal lattice vectors
     5.081913172  0.004533448 -0.004092052     0.196800676  0.001278682  0.031706232
    -0.058325809  9.178768190 -0.008142397    -0.000071662  0.108974775  0.031732839
    -2.516415033 -4.604002115 15.805070583     0.000050916  0.000056472  0.063295391
  length of vectors
     5.081916842  9.178957113 16.653210988     0.199342485  0.113501013  0.063295437

VASP's OUTCAR for polymorph S3, relaxed in r2SCAN+D4
  FREE ENERGIE OF THE ION-ELECTRON SYSTEM (eV)
  ---------------------------------------------------
  free  energy   TOTEN  =      -547.71764689 eV
  energy  without entropy=     -547.71764689  energy(sigma->0) =     -547.71764689
  Edisp (eV):   -1.86623
  in kB      -5.49718    -4.88519    -4.87646     0.04165     0.08494     0.03965
  external pressure =       -5.09 kB  Pullay stress =        0.00 kB
 VOLUME and BASIS-vectors are now :
 -----------------------------------------------------------------------------
  energy-cutoff  :      600.00
  volume of cell :      745.92
      direct lattice vectors                 reciprocal lattice vectors
     5.098731634  0.009741938 -0.005594126     0.196159835  0.001087324  0.031631126
    -0.049133915  9.221019386 -0.012270559    -0.000172562  0.108489075  0.031648301
    -2.534067155 -4.634860410 15.874294015     0.000068994  0.000084243  0.063030538
  length of vectors
     5.098744009  9.221158453 16.730111710     0.198696732  0.113011168  0.063030632

VASP's OUTCAR for polymorph S3, relaxed in r2SCAN+rVV10
  FREE ENERGIE OF THE ION-ELECTRON SYSTEM (eV)
  ---------------------------------------------------
  free  energy   TOTEN  =      -531.36318792 eV
  energy  without entropy=     -531.36318792  energy(sigma->0) =     -531.36318792
  in kB      -4.15176    -3.57315    -3.77130     0.28768    -0.06753    -0.01946
  external pressure =       -3.83 kB  Pullay stress =        0.00 kB
 VOLUME and BASIS-vectors are now :
 -----------------------------------------------------------------------------
  energy-cutoff  :      600.00
  volume of cell :      704.16
      direct lattice vectors                 reciprocal lattice vectors
     5.002471015 -0.008023224 -0.001607528     0.199913379  0.001147684  0.032147391
    -0.050981612  9.039848654 -0.005692143     0.000187754  0.110642562  0.032052252
    -2.478714343 -4.507799619 15.575189000     0.000020702  0.000040554  0.064219710
  length of vectors
     5.002477708  9.039994204 16.402767894     0.202484891  0.115191834  0.064219726

VASP's OUTCAR for polymorph F1, relaxed in r2SCAN+D3(BJ)
  FREE ENERGIE OF THE ION-ELECTRON SYSTEM (eV)
  ---------------------------------------------------
  free  energy   TOTEN  =      -548.02815383 eV
  energy  without entropy=     -548.02815383  energy(sigma->0) =     -548.02815383
 Edisp (eV)   -2.27881
  in kB      -4.38973    -4.51871    -4.81868    -0.06242    -0.01870     0.16306
  external pressure =       -4.58 kB  Pullay stress =        0.00 kB
 VOLUME and BASIS-vectors are now :
 -----------------------------------------------------------------------------
  energy-cutoff  :      600.00
  volume of cell :      742.03
      direct lattice vectors                 reciprocal lattice vectors
     5.072915242  0.000000000  0.000000000     0.197125312  0.030991553  0.022781191
    -1.517603905  9.652892797  0.000000000    -0.000000000  0.103595888  0.002434359
    -1.695229404 -0.356079235 15.153205771     0.000000000 -0.000000000  0.065992636
  length of vectors
     5.072915242  9.771461558 15.251893006     0.200842843  0.103624486  0.065992636

VASP's OUTCAR for polymorph F1, relaxed in r2SCAN+D4
  FREE ENERGIE OF THE ION-ELECTRON SYSTEM (eV)
  ---------------------------------------------------
  free  energy   TOTEN  =      -547.62271256 eV
  energy  without entropy=     -547.62271256  energy(sigma->0) =     -547.62271256
  Edisp (eV):   -1.85384
  in kB      -4.58327    -4.56461    -5.11505     0.02689    -0.08666     0.06897
  external pressure =       -4.75 kB  Pullay stress =        0.00 kB
 VOLUME and BASIS-vectors are now :
 -----------------------------------------------------------------------------
  energy-cutoff  :      600.00
  volume of cell :      750.54
      direct lattice vectors                 reciprocal lattice vectors
     5.088947432  0.000000000 -0.000000000     0.196504290  0.030754071  0.022958833
    -1.516632157  9.690578120  0.000000000    -0.000000000  0.103193018  0.002523773
    -1.719919377 -0.372217120 15.219359014     0.000000000 -0.000000000  0.065705790
  length of vectors
     5.088947432  9.808541043 15.320755759     0.200217024  0.103223875  0.065705790

VASP's OUTCAR for polymorph F1, relaxed in r2SCAN+rVV10
  FREE ENERGIE OF THE ION-ELECTRON SYSTEM (eV)
  ---------------------------------------------------
  free  energy   TOTEN  =      -531.24985478 eV
  energy  without entropy=     -531.24985478  energy(sigma->0) =     -531.24985478
  in kB      -5.33159    -5.09358    -4.85080     0.20999    -0.21325    -0.03939
  external pressure =       -5.09 kB  Pullay stress =        0.00 kB
 VOLUME and BASIS-vectors are now :
 -----------------------------------------------------------------------------
  energy-cutoff  :      600.00
  volume of cell :      709.90
      direct lattice vectors                 reciprocal lattice vectors
     4.997871033 -0.010005050  0.002063401     0.200138174  0.031266700  0.023282180
    -1.488028762  9.523952844  0.001236251     0.000209325  0.105030832  0.002259129
    -1.685802508 -0.317512132 14.917889405    -0.000027700 -0.000013029  0.067030204
  length of vectors
     4.997881473  9.639497336 15.016196867     0.203899375  0.105055333  0.067030211

VASP's OUTCAR for polymorph S45, relaxed in r2SCAN+D3(BJ)
  FREE ENERGIE OF THE ION-ELECTRON SYSTEM (eV)
  ---------------------------------------------------
  free  energy   TOTEN  =      -547.88475658 eV
  energy  without entropy=     -547.88475658  energy(sigma->0) =     -547.88475658
 Edisp (eV)   -2.22291
  in kB      -3.73844    -3.89546    -3.92016     0.01732     0.07976     0.11609
  external pressure =       -3.85 kB  Pullay stress =        0.00 kB
 VOLUME and BASIS-vectors are now :
 -----------------------------------------------------------------------------
  energy-cutoff  :      600.00
  volume of cell :      759.15
      direct lattice vectors                 reciprocal lattice vectors
     5.029536932  0.007106789  0.005711925     0.198810412  0.001980139  0.010787532
    -0.124291777 12.516536860 -0.006858757    -0.000153227  0.079912232  0.035494523
    -0.601071805 -5.358319108 12.061104312    -0.000094240  0.000044506  0.082926223
  length of vectors
     5.029545197 12.517155846 13.211476382     0.199112711  0.087440549  0.082926289

VASP's OUTCAR for polymorph S45, relaxed in r2SCAN+D4
  FREE ENERGIE OF THE ION-ELECTRON SYSTEM (eV)
  ---------------------------------------------------
  free  energy   TOTEN  =      -547.49710411 eV
  energy  without entropy=     -547.49710411  energy(sigma->0) =     -547.49710411
  Edisp (eV):   -1.81175
  in kB      -4.19318    -4.09309    -4.19366    -0.01805     0.06855     0.02533
  external pressure =       -4.16 kB  Pullay stress =        0.00 kB
 VOLUME and BASIS-vectors are now :
 -----------------------------------------------------------------------------
  energy-cutoff  :      600.00
  volume of cell :      767.53
      direct lattice vectors                 reciprocal lattice vectors
     5.051831601  0.006880468  0.012435731     0.197919505  0.001979312  0.010483609
    -0.125485752 12.552676601 -0.000914225    -0.000195459  0.079664903  0.035325296
    -0.587358811 -5.367826365 12.102165098    -0.000203389  0.000003984  0.082621739
  length of vectors
     5.051851593 12.553303843 13.252205489     0.198206847  0.087145921  0.082621989

VASP's OUTCAR for polymorph S45, relaxed in r2SCAN+rVV10
  FREE ENERGIE OF THE ION-ELECTRON SYSTEM (eV)
  ---------------------------------------------------
  free  energy   TOTEN  =      -531.05001862 eV
  energy  without entropy=     -531.05001862  energy(sigma->0) =     -531.05001862
  in kB      -4.35394    -4.26536    -4.23962    -0.03199    -0.00242     0.04706
  external pressure =       -4.29 kB  Pullay stress =        0.00 kB
 VOLUME and BASIS-vectors are now :
 -----------------------------------------------------------------------------
  energy-cutoff  :      600.00
  volume of cell :      727.48
      direct lattice vectors                 reciprocal lattice vectors
     4.950708526 -0.006067054  0.001464050     0.201990433  0.002009592  0.011224752
    -0.124669012 12.347321477  0.032862227     0.000088448  0.080893938  0.036137654
    -0.607730622 -5.309482994 11.886735775    -0.000025123 -0.000223888  0.084026096
  length of vectors
     4.950712460 12.347994572 13.032821396     0.202312057  0.088598911  0.084026398

VASP's OUTCAR for polymorph S65, relaxed in r2SCAN+D3(BJ)
  FREE ENERGIE OF THE ION-ELECTRON SYSTEM (eV)
  ---------------------------------------------------
  free  energy   TOTEN  =      -547.84754073 eV
  energy  without entropy=     -547.84754073  energy(sigma->0) =     -547.84754073
 Edisp (eV)   -2.20477
  in kB      -4.15905    -4.27193    -4.34826    -0.05696    -0.08388    -0.01022
  external pressure =       -4.26 kB  Pullay stress =        0.00 kB
 VOLUME and BASIS-vectors are now :
 -----------------------------------------------------------------------------
  energy-cutoff  :      600.00
  volume of cell :      765.29
      direct lattice vectors                 reciprocal lattice vectors
     5.060906669 -0.000245462  0.005879441     0.197631337 -0.001092592 -0.032999678
     0.070307277 12.307320395  0.013576992     0.000045692  0.081291838 -0.035936746
     2.083025751  5.434127273 12.295085903    -0.000094557 -0.000089245  0.081388771
  length of vectors
     5.060910090 12.307528702 13.602862671     0.200370452  0.088880902  0.081388875

VASP's OUTCAR for polymorph S65, relaxed in r2SCAN+D4
  FREE ENERGIE OF THE ION-ELECTRON SYSTEM (eV)
  ---------------------------------------------------
  free  energy   TOTEN  =      -547.46112504 eV
  energy  without entropy=     -547.46112504  energy(sigma->0) =     -547.46112504
  Edisp (eV):   -1.79624
  in kB      -4.12033    -4.44491    -4.48450    -0.12974    -0.14441    -0.02055
  external pressure =       -4.35 kB  Pullay stress =        0.00 kB
 VOLUME and BASIS-vectors are now :
 -----------------------------------------------------------------------------
  energy-cutoff  :      600.00
  volume of cell :      774.26
      direct lattice vectors                 reciprocal lattice vectors
     5.077543127 -0.001644418  0.012008596     0.197023451 -0.001004666 -0.033036464
     0.067133584 12.336039800  0.025223493     0.000110936  0.081135881 -0.035796027
     2.103195617  5.457730054 12.377101472    -0.000191384 -0.000164373  0.080899363
  length of vectors
     5.077557594 12.336248258 13.689517522     0.199776519  0.088681447  0.080899756

VASP's OUTCAR for polymorph S65, relaxed in r2SCAN+rVV10
  FREE ENERGIE OF THE ION-ELECTRON SYSTEM (eV)
  ---------------------------------------------------
  free  energy   TOTEN  =      -531.00207422 eV
  energy  without entropy=     -531.00207422  energy(sigma->0) =     -531.00207422
  in kB      -4.90986    -4.91559    -4.47113    -0.09477     0.04944     0.18515
  external pressure =       -4.77 kB  Pullay stress =        0.00 kB
 VOLUME and BASIS-vectors are now :
 -----------------------------------------------------------------------------
  energy-cutoff  :      600.00
  volume of cell :      735.19
      direct lattice vectors                 reciprocal lattice vectors
     4.992583842  0.003760947 -0.004873142     0.200265258 -0.001074152 -0.033437858
     0.060763194 12.158103574 -0.026643329    -0.000097570  0.082170071 -0.036545392
     2.048850420  5.383057364 12.098003995     0.000080453  0.000180530  0.082564311
  length of vectors
     4.992587637 12.158284606 13.399134125     0.203040434  0.089930506  0.082564547

VASP's OUTCAR for polymorph S64, relaxed in r2SCAN+D3(BJ)
  FREE ENERGIE OF THE ION-ELECTRON SYSTEM (eV)
  ---------------------------------------------------
  free  energy   TOTEN  =      -547.84921763 eV
  energy  without entropy=     -547.84921763  energy(sigma->0) =     -547.84921763
 Edisp (eV)   -2.19317
  in kB      -4.69981    -4.64066    -4.78324     0.02012     0.03222     0.00945
  external pressure =       -4.71 kB  Pullay stress =        0.00 kB
 VOLUME and BASIS-vectors are now :
 -----------------------------------------------------------------------------
  energy-cutoff  :      600.00
  volume of cell :      769.15
      direct lattice vectors                 reciprocal lattice vectors
     5.077838554  0.004159533  0.001031289     0.196926266  0.001062359  0.034709146
    -0.065378622 12.277731610 -0.004857382    -0.000074412  0.081462837  0.037821907
    -2.143884841 -5.730750182 12.338976973    -0.000016488  0.000031980  0.081055984
  length of vectors
     5.077840363 12.277906639 13.772730034     0.199964516  0.089814787  0.081055992

VASP's OUTCAR for polymorph S64, relaxed in r2SCAN+D4
  FREE ENERGIE OF THE ION-ELECTRON SYSTEM (eV)
  ---------------------------------------------------
  free  energy   TOTEN  =      -547.45996745 eV
  energy  without entropy=     -547.45996745  energy(sigma->0) =     -547.45996745
  Edisp (eV):   -1.78285
  in kB      -5.22587    -4.26125    -4.40607     0.03542     0.07064     0.07110
  external pressure =       -4.63 kB  Pullay stress =        0.00 kB
 VOLUME and BASIS-vectors are now :
 -----------------------------------------------------------------------------
  energy-cutoff  :      600.00
  volume of cell :      780.24
      direct lattice vectors                 reciprocal lattice vectors
     5.105215739  0.004990924  0.002256233     0.195861853  0.001027281  0.034508621
    -0.063772244 12.333026319 -0.005185163    -0.000095925  0.081098435  0.037656452
    -2.153387217 -5.757197338 12.393444099    -0.000035697  0.000033743  0.080697293
  length of vectors
     5.105218677 12.333192286 13.834010782     0.198881285  0.089414617  0.080697308

VASP's OUTCAR for polymorph S64, relaxed in r2SCAN+rVV10
  FREE ENERGIE OF THE ION-ELECTRON SYSTEM (eV)
  ---------------------------------------------------
  free  energy   TOTEN  =      -531.00326704 eV
  energy  without entropy=     -531.00326704  energy(sigma->0) =     -531.00326704
  in kB      -4.74744    -4.50927    -4.58847    -0.00342    -0.04136     0.17229
  external pressure =       -4.62 kB  Pullay stress =        0.00 kB
 VOLUME and BASIS-vectors are now :
 -----------------------------------------------------------------------------
  energy-cutoff  :      600.00
  volume of cell :      736.64
      direct lattice vectors                 reciprocal lattice vectors
     4.998870727 -0.003432862 -0.006994962     0.200094784  0.001043314  0.034935909
    -0.065942062 12.104557962  0.016195596     0.000110439  0.082562724  0.038405678
    -2.095255779 -5.658084908 12.169510474     0.000114866 -0.000109278  0.082141543
  length of vectors
     4.998876800 12.104748412 13.583114767     0.203124417  0.091058288  0.082141696

VASP's OUTCAR for polymorph S15, relaxed in r2SCAN+D3(BJ)
  FREE ENERGIE OF THE ION-ELECTRON SYSTEM (eV)
  ---------------------------------------------------
  free  energy   TOTEN  =      -547.98763958 eV
  energy  without entropy=     -547.98763958  energy(sigma->0) =     -547.98763958
 Edisp (eV)   -2.27528
  in kB      -4.58291    -4.59858    -4.45852     0.05122     0.08670    -0.05359
  external pressure =       -4.55 kB  Pullay stress =        0.00 kB
 VOLUME and BASIS-vectors are now :
 -----------------------------------------------------------------------------
  energy-cutoff  :      600.00
  volume of cell :      742.08
      direct lattice vectors                 reciprocal lattice vectors
     5.037860048  0.004145468 -0.000194094     0.198495790  0.001491977  0.001011011
    -0.073779384  9.810976625  0.007064869    -0.000083852  0.101925664  0.000496136
    -0.075920653 -0.073143684 15.013736045     0.000002606 -0.000047943  0.066605453
  length of vectors
     5.037861757  9.811256579 15.014106166     0.198503972  0.101926906  0.066605470

VASP's OUTCAR for polymorph S15, relaxed in r2SCAN+D4
  FREE ENERGIE OF THE ION-ELECTRON SYSTEM (eV)
  ---------------------------------------------------
  free  energy   TOTEN  =      -547.58570180 eV
  energy  without entropy=     -547.58570180  energy(sigma->0) =     -547.58570180
  Edisp (eV):   -1.85663
  in kB      -4.41155    -4.41177    -4.27195     0.07079     0.08916    -0.05141
  external pressure =       -4.37 kB  Pullay stress =        0.00 kB
 VOLUME and BASIS-vectors are now :
 -----------------------------------------------------------------------------
  energy-cutoff  :      600.00
  volume of cell :      748.66
      direct lattice vectors                 reciprocal lattice vectors
     5.053746014  0.003770899 -0.000463006     0.197871995  0.001501918  0.001019335
    -0.074766785  9.845446806  0.007060162    -0.000075741  0.101568863  0.000495407
    -0.076953505 -0.073446690 15.046338303     0.000006124 -0.000047613  0.066461152
  length of vectors
     5.053747442  9.845733224 15.046714345     0.197880321  0.101570100  0.066461169

VASP's OUTCAR for polymorph S15, relaxed in r2SCAN+rVV10
  FREE ENERGIE OF THE ION-ELECTRON SYSTEM (eV)
  ---------------------------------------------------
  free  energy   TOTEN  =      -531.20491053 eV
  energy  without entropy=     -531.20491053  energy(sigma->0) =     -531.20491053
  in kB      -4.45824    -4.42955    -4.11450     0.40475     0.04821     0.13232
  external pressure =       -4.33 kB  Pullay stress =        0.00 kB
 VOLUME and BASIS-vectors are now :
 -----------------------------------------------------------------------------
  energy-cutoff  :      600.00
  volume of cell :      709.21
      direct lattice vectors                 reciprocal lattice vectors
     4.962022907 -0.010231760 -0.005146547     0.201534161  0.001265431  0.000811429
    -0.060689665  9.661420970  0.006377581     0.000214099  0.103505362  0.000645452
    -0.058984955 -0.092130718 14.793736190     0.000070019 -0.000044181  0.067596180
  length of vectors
     4.962036125  9.661613689 14.794140656     0.201539767  0.103507596  0.067596231

VASP's OUTCAR for polymorph S16, relaxed in r2SCAN+D3(BJ)
  FREE ENERGIE OF THE ION-ELECTRON SYSTEM (eV)
  ---------------------------------------------------
  free  energy   TOTEN  =      -547.97530714 eV
  energy  without entropy=     -547.97530714  energy(sigma->0) =     -547.97530714
 Edisp (eV)   -2.24484
  in kB      -4.33416    -4.57088    -4.35172    -0.11830    -0.09649    -0.11264
  external pressure =       -4.42 kB  Pullay stress =        0.00 kB
 VOLUME and BASIS-vectors are now :
 -----------------------------------------------------------------------------
  energy-cutoff  :      600.00
  volume of cell :      753.81
      direct lattice vectors                 reciprocal lattice vectors
     5.047879969  0.007455500 -0.006069799     0.198159682 -0.053905296 -0.019045366
     2.517354639  9.253559425  0.001172737    -0.000183311  0.108118882 -0.019646548
     2.350528508  2.937311953 16.142683402     0.000074523 -0.000028124  0.061941835
  length of vectors
     5.047889124  9.589861197 16.575253035     0.206242009  0.109889549  0.061941887

VASP's OUTCAR for polymorph S16, relaxed in r2SCAN+D4
  FREE ENERGIE OF THE ION-ELECTRON SYSTEM (eV)
  ---------------------------------------------------
  free  energy   TOTEN  =      -547.57896058 eV
  energy  without entropy=     -547.57896058  energy(sigma->0) =     -547.57896058
  Edisp (eV):   -1.83227
  in kB      -4.35248    -4.83741    -4.44166    -0.08755    -0.05613    -0.02201
  external pressure =       -4.54 kB  Pullay stress =        0.00 kB
 VOLUME and BASIS-vectors are now :
 -----------------------------------------------------------------------------
  energy-cutoff  :      600.00
  volume of cell :      760.58
      direct lattice vectors                 reciprocal lattice vectors
     5.057794197  0.010981742 -0.006766180     0.197806215 -0.053849282 -0.018951889
     2.528728099  9.288447656  0.001155331    -0.000260115  0.107733867 -0.019583419
     2.354991521  2.950021802 16.197615229     0.000082648 -0.000030179  0.061730963
  length of vectors
     5.057810644  9.626511673 16.631637105     0.205879135  0.109499608  0.061731026
